# Excerpts of the magnetic runs: Rb3Er2Cl3O12 (part 2 of 4)

These runs are our DFT code's, and start from VASP's structure. Unless another functional is named they are based on r²SCAN, with a Hubbard U where the polymorph has one.

The nominal charges in Rb3Er2Cl3O12 are Rb +1, Er +3, Cl +5 and O -2.


The lowest order after its own relaxation in r²SCAN+U+D4, polymorph S3
state         atoms  volume (Å³ an atom)  space group  E (eV)        gap (eV)  moments (μB)
lowest order  40     20.478               P1           -88213.53835  0.269     O |m| 0.00 to 0.58 Er +2.96,-2.96,+2.97,-2.96



Our DFT code, the run with spin–orbit coupling, polymorph S3. Fully relativistic potentials give this energy a zero of its own.
  R²SCAN+U gives a shell that isn't half full too little orbital moment, in an f shell by several times, so its orbital and total
  moments here are unreliable
Magnetization: |M| = 7.9209 μB,  M = (+7.9209, -0.0004, +0.0001) μB
E sigma→0 (E₀):  -88096.223229 eV
--- Hubbard shell moments (per corrected site; Tr N in electrons; μ in μ_B) ---
  shell 0 (Er): Tr N=11.0013  μ_S=(+2.8999, +0.0001, -0.0001)  μ_L=(+0.9755, +0.0021, -0.0023)  μ=(+3.8753, +0.0022, -0.0024)
  shell 1 (Er): Tr N=11.0011  μ_S=(-2.9001, -0.0001, +0.0002)  μ_L=(-0.9758, -0.0021, +0.0026)  μ=(-3.8758, -0.0021, +0.0028)
  shell 2 (Er): Tr N=10.9992  μ_S=(+2.9026, -0.0002, +0.0003)  μ_L=(+0.9739, -0.0047, +0.0058)  μ=(+3.8765, -0.0048, +0.0061)
  shell 3 (Er): Tr N=10.9996  μ_S=(+2.9023, -0.0002, +0.0003)  μ_L=(+0.9739, -0.0048, +0.0058)  μ=(+3.8762, -0.0050, +0.0061)

Our DFT code, high-frequency dielectric response in HSE06, polymorph S3
The run left the spins that it started with, so it sets no share of exact exchange, and the final method is HSE06+D4.


The lowest order's own cell after that relaxation, and its moments over 0.3 μB, polymorph S3. Some moments turned over or were lost in that relaxation, so this is no longer the lowest order
a =   6.3910  -0.0159   0.0007  (Å; length 6.391)
b =   0.9542   6.6234  -0.0269  (Å; length 6.692)
c =   1.0011   2.0340  20.0847  (Å; length 20.212)
element  fractional position   moment (μB)
O        0.0168 0.1051 0.5024  +0.55
O        0.7304 0.5295 0.5000  +0.55
O        0.2411 0.7443 0.7164  -0.56
O        0.4967 0.9531 0.5207  +0.55
O        0.7211 0.4898 0.5587  +0.56
O        0.4893 0.3370 0.7019  +0.56
O        0.7387 0.7312 0.7248  -0.55
O        0.7920 0.7749 0.6686  -0.56
O        0.5127 0.0829 0.5554  +0.56
O        0.2184 0.4726 0.5570  -0.55
O        0.5111 0.1591 0.7172  +0.55
O        0.9917 0.9506 0.5345  +0.56
O        0.2190 0.5507 0.5013  -0.55
O        0.3011 0.7795 0.6602  -0.55
Er       0.9723 0.4800 0.0462  +2.95
Er       0.5497 0.3195 0.0125  -2.96
Er       0.9932 0.9841 0.9964  +2.96
Er       0.5286 0.8144 0.0625  -2.96

Our DFT code, HSE06+D4, polymorph S3: the lowest order once more, with slower mixing and whole bands filled, since none of the final hybrid runs ended in it. It is on the structure that r²SCAN+U+D4 relaxed, at 500 eV and on a 2×2×1 k-mesh
Crystal: 40 atoms, lattice volume = 819.128 Å³
Magnetization: 0.0000 μB (164.0000 up, 164.0000 down)
Absolute magnetization: 28.4611 μB (∫|ρ↑−ρ↓|, with the PAW one-centre terms)
E sigma→0 (E₀):  -88061.473950 eV
gap on that mesh (eV): 1.642
element  moment in r²SCAN+U (μB)  in HSE06 (μB)
O        +0.57                    +0.57
O        +0.56                    +0.56
O        +0.56                    +0.56
O        +0.56                    +0.56
O        -0.57                    -0.57
O        +0.56                    +0.56
O        +0.57                    +0.57
O        -0.58                    -0.57
O        -0.56                    -0.55
O        -0.58                    -0.57
O        +0.57                    +0.57
O        -0.56                    -0.56
O        -0.56                    -0.56
O        +0.58                    +0.57
O        -0.57                    -0.57
O        -0.56                    -0.56
Er       +2.96                    +2.95
Er       -2.96                    -2.96
Er       +2.96                    +2.96
Er       -2.96                    -2.96
this energy is below that of the earlier row "HSE06+D4, lowest order", so that run had converged to an excited state, and isn't the hybrid's ground state

Starting structure, polymorph S1, as r²SCAN+rVV10 relaxed it
atoms  volume (Å³ an atom)
40     19.969

Our DFT code, linear response in r²SCAN+U, polymorph S1, in a first state, with U in = Er 4.0 eV, cell repeated 2×1×1
Crystal: 80 atoms, lattice volume = 1597.481 Å³
Er (atom 36 and its equivalents): n₀ = 10.9996, χ₀ = -0.0141 eV⁻¹, χ = -0.0140 eV⁻¹, U = 0.585 eV
Er (atom 37 and its equivalents): n₀ = 10.9997, χ₀ = -0.0141 eV⁻¹, χ = -0.0140 eV⁻¹, U = 0.587 eV
Er (atom 38 and its equivalents): n₀ = 11.0005, χ₀ = -0.0150 eV⁻¹, χ = -0.0149 eV⁻¹, U = 0.565 eV
Er (atom 39 and its equivalents): n₀ = 11.0005, χ₀ = -0.0150 eV⁻¹, χ = -0.0149 eV⁻¹, U = 0.566 eV

Our DFT code, linear response in r²SCAN+U, polymorph S1, in the lowest state of the search below, with U in = Er 4.0 eV, cell repeated 2×1×1
Crystal: 80 atoms, lattice volume = 1597.481 Å³
The response gave no U.

U by element, polymorph S1. The U used comes from the state before the last search, as the mean over that element's sites, and the last column is how far it moves when recalculated in that search's lowest state
element  U used (eV)  from                           change (eV)
Er       4.0          not calculated: a trial value  no usable value

Occupation-matrix control in r²SCAN+U, polymorph S1, Er with 11 electrons: 63 of 63 starts converged (its two orbital bases give 63 distinct high-spin fillings), and the lowest 10 are listed.
  
start                                                                         above lowest (eV an ion)  gap (eV)  moments (μB)
↑ x3 y3 z3 x(y2-z2) y(z2-x2) z(x2-y2) xyz, ↓ z3 y(z2-x2) z(x2-y2) xyz         0.0000                    0.10      O |m| 0.00 to 0.58 Er |m| 2.96 to 2.96
↑ z3 xz2 yz2 z(x2-y2) xyz x(x2-3y2) y(3x2-y2), ↓ z3 z(x2-y2) xyz y(3x2-y2)    0.0010                    0.11      O |m| 0.01 to 0.58 Er |m| 2.96 to 2.96
↑ z3 xz2 yz2 z(x2-y2) xyz x(x2-3y2) y(3x2-y2), ↓ z3 xz2 z(x2-y2) xyz          0.0099                    0.07      O |m| 0.01 to 0.58 Er |m| 2.96 to 2.96
↑ z3 xz2 yz2 z(x2-y2) xyz x(x2-3y2) y(3x2-y2), ↓ z3 xz2 x(x2-3y2) y(3x2-y2)   0.0099                    0.08      O |m| 0.01 to 0.58 Er |m| 2.96 to 2.96
↑ x3 y3 z3 x(y2-z2) y(z2-x2) z(x2-y2) xyz, ↓ x3 y3 x(y2-z2) xyz               0.0111                    0.09      O |m| 0.01 to 0.58 Er |m| 2.96 to 2.96
↑ x3 y3 z3 x(y2-z2) y(z2-x2) z(x2-y2) xyz, ↓ x3 y3 z3 z(x2-y2)                0.0111                    0.09      O |m| 0.01 to 0.58 Er |m| 2.96 to 2.96
↑ z3 xz2 yz2 z(x2-y2) xyz x(x2-3y2) y(3x2-y2), ↓ yz2 xyz x(x2-3y2) y(3x2-y2)  0.0117                    0.07      O |m| 0.01 to 0.58 Er |m| 2.96 to 2.96
↑ x3 y3 z3 x(y2-z2) y(z2-x2) z(x2-y2) xyz, ↓ z3 x(y2-z2) y(z2-x2) xyz         0.0259                    0.07      O |m| 0.01 to 0.58 Er |m| 2.96 to 2.96
↑ x3 y3 z3 x(y2-z2) y(z2-x2) z(x2-y2) xyz, ↓ z3 x(y2-z2) y(z2-x2) z(x2-y2)    0.0259                    0.07      O |m| 0.01 to 0.58 Er |m| 2.96 to 2.96
↑ x3 y3 z3 x(y2-z2) y(z2-x2) z(x2-y2) xyz, ↓ y3 x(y2-z2) y(z2-x2) xyz         0.0259                    0.07      O |m| 0.01 to 0.58 Er |m| 2.96 to 2.96

The routes to the ground state at that U, polymorph S1. Each is named for its start, which the run is free to leave. The fillings tried have the nominal charge's count of electrons, or one within an electron of it. Where none of them beat the state that the search began with, an element's lowest filling is that state's
route                          E (eV)         gap (eV)  moments (μB)
lowest of all                  -88211.42362   0.098     O |m| 0.00 to 0.58 Er +2.96,+2.96,+2.96,+2.96
each element's lowest filling  -88211.31847   0.072     O |m| 0.01 to 0.58 Er +2.96,+2.96,+2.96,+2.96
Our code's search              -88204.22042   0.075     O |m| 0.00 to 0.57 Er -0.99,-2.96,+2.96,+0.98
U-ramping                      not converged            none

Unlike fillings after relaxation of the cell and atoms in r²SCAN+U+D4, polymorph S1. The spin orders are calculated on filling 2
state      atoms  volume (Å³ an atom)  space group  E (eV)        gap (eV)  moments (μB)
filling 1  40     20.336               P1           -88209.15342  0.028     O |m| 0.00 to 0.58 Er +2.96,+0.99,-2.96,+0.98
filling 2  40     20.348               P1           -88212.93308  0.026     O |m| 0.01 to 0.58 Er +2.96,+2.96,+2.96,+2.96

The primitive cell to which the supercells and wavevectors below refer, and its spins, polymorph S1
a =   6.3124  -0.0016  -0.0161  (Å; length 6.312)
b =  -0.0632   6.3288  -0.0271  (Å; length 6.329)
c =  -1.2898  -2.3047  20.3869  (Å; length 20.557)
element  fractional position   moment (μB)
O        0.5245 0.4522 0.6680  -0.56
O        0.3166 0.2024 0.4981  -0.56
O        0.7167 0.4623 0.5359  +0.58
O        0.1509 0.7694 0.6995  +0.57
O        0.7130 0.9610 0.5278  +0.56
O        0.9797 0.2492 0.7099  +0.56
O        0.2883 0.6705 0.5566  -0.57
Er       0.9203 0.2955 0.0641  +2.96
Er       0.4329 0.3439 0.9950  +2.96
Er       0.8546 0.8446 0.9802  +2.96
Er       0.5007 0.7948 0.0788  +2.96







No Monte Carlo for polymorph S1, as the fit doesn't determine the couplings: it misses an order that is left out by over two fifths of the rms energy
range of the orders' energies, a spin, over k_B (K): 1.57e+03
a spin had nearly vanished in some of the runs, so this range can include the cost of losing it, and not only that of turning spins

The lowest order after its own relaxation in r²SCAN+U+D4, polymorph S1. A supercell has its own k-mesh, so this energy doesn't compare with the primitive cell's
state         atoms  volume (Å³ an atom)  space group  E (eV)         gap (eV)  moments (μB)
lowest order  80     20.423               P1           -176426.82976  0.129     O |m| 0.00 to 0.58 Er -2.96,-2.96,+2.96,-2.96,+2.96,+2.97,-2.96,+2.96



Our DFT code, the run with spin–orbit coupling, polymorph S1. Fully relativistic potentials give this energy a zero of its own.
  R²SCAN+U gives a shell that isn't half full too little orbital moment, in an f shell by several times, so its orbital and total
  moments here are unreliable
Magnetization: |M| = 15.8161 μB,  M = (+15.8161, +0.0015, -0.0012) μB
E sigma→0 (E₀):  -176190.033214 eV
--- Hubbard shell moments (per corrected site; Tr N in electrons; μ in μ_B) ---
  shell 0 (Er): Tr N=10.9997  μ_S=(-2.9016, +0.0000, +0.0001)  μ_L=(-0.9700, +0.0013, +0.0012)  μ=(-3.8716, +0.0013, +0.0013)
  shell 1 (Er): Tr N=10.9997  μ_S=(-2.9016, +0.0001, +0.0001)  μ_L=(-0.9706, +0.0015, +0.0015)  μ=(-3.8722, +0.0016, +0.0016)
  shell 2 (Er): Tr N=11.0007  μ_S=(+2.9002, -0.0003, -0.0001)  μ_L=(+0.9718, -0.0070, -0.0033)  μ=(+3.8719, -0.0073, -0.0034)
  shell 3 (Er): Tr N=11.0005  μ_S=(-2.9005, +0.0003, +0.0001)  μ_L=(-0.9721, +0.0067, +0.0036)  μ=(-3.8726, +0.0070, +0.0037)
  shell 4 (Er): Tr N=10.9997  μ_S=(+2.9014, -0.0000, -0.0001)  μ_L=(+0.9694, -0.0015, -0.0016)  μ=(+3.8708, -0.0015, -0.0017)
  (the other shells' lines are left out)

Our DFT code, high-frequency dielectric response in HSE06, polymorph S1
The run left the spins that it started with, so it sets no share of exact exchange, and the final method is HSE06+D4.

The calculations on polymorph S1 stopped here
The hybrid's relaxation didn't end.

Starting structure, polymorph S17, as r²SCAN+rVV10 relaxed it
atoms  volume (Å³ an atom)
40     20.583

Our DFT code, linear response in r²SCAN+U, polymorph S17, in a first state, with U in = Er 4.0 eV, cell repeated 2×1×1
Crystal: 80 atoms, lattice volume = 1646.603 Å³
The response gave no U.

Our DFT code, linear response in r²SCAN+U, polymorph S17, in the lowest state of the search below, with U in = Er 4.0 eV, cell repeated 2×1×1
Crystal: 80 atoms, lattice volume = 1646.603 Å³
Er (atom 36 and its equivalents): n₀ = 11.0006, χ₀ = -0.0150 eV⁻¹, χ = -0.0149 eV⁻¹, U = 0.580 eV
Er (atom 37 and its equivalents): n₀ = 11.0007, χ₀ = -0.0150 eV⁻¹, χ = -0.0149 eV⁻¹, U = 0.579 eV
Er (atom 38 and its equivalents): n₀ = 11.0000, χ₀ = -0.0141 eV⁻¹, χ = -0.0139 eV⁻¹, U = 0.593 eV
Er (atom 39 and its equivalents): n₀ = 10.9998, χ₀ = -0.0141 eV⁻¹, χ = -0.0140 eV⁻¹, U = 0.593 eV

U by element, polymorph S17. The U used comes from the state before the last search, as the mean over that element's sites, and the last column is how far it moves when recalculated in that search's lowest state
element  U used (eV)  from                           change (eV)
Er       4.0          not calculated: a trial value  no usable value

Occupation-matrix control in r²SCAN+U, polymorph S17, Er with 11 electrons: 61 of 63 starts converged (its two orbital bases give 63 distinct high-spin fillings), and the lowest 10 are listed.
  
start                                                                         above lowest (eV an ion)  gap (eV)  moments (μB)
↑ z3 xz2 yz2 z(x2-y2) xyz x(x2-3y2) y(3x2-y2), ↓ yz2 xyz x(x2-3y2) y(3x2-y2)  0.0000                    0.14      O |m| 0.00 to 0.58 Er |m| 2.96 to 2.96
↑ x3 y3 z3 x(y2-z2) y(z2-x2) z(x2-y2) xyz, ↓ y3 z3 z(x2-y2) xyz               0.0000                    0.22      O |m| 0.00 to 0.58 Er |m| 2.96 to 2.96
↑ x3 y3 z3 x(y2-z2) y(z2-x2) z(x2-y2) xyz, ↓ z3 x(y2-z2) y(z2-x2) z(x2-y2)    0.0012                    0.24      O |m| 0.00 to 0.58 Er |m| 2.96 to 2.96
↑ x3 y3 z3 x(y2-z2) y(z2-x2) z(x2-y2) xyz, ↓ x3 y3 z3 xyz                     0.0016                    0.14      O |m| 0.00 to 0.58 Er |m| 2.96 to 2.96
↑ z3 xz2 yz2 z(x2-y2) xyz x(x2-3y2) y(3x2-y2), ↓ z3 z(x2-y2) xyz y(3x2-y2)    0.0048                    0.15      O |m| 0.00 to 0.58 Er |m| 2.96 to 2.96
↑ z3 xz2 yz2 z(x2-y2) xyz x(x2-3y2) y(3x2-y2), ↓ z3 xz2 yz2 x(x2-3y2)         0.0065                    0.13      O |m| 0.00 to 0.58 Er |m| 2.96 to 2.96
↑ x3 y3 z3 x(y2-z2) y(z2-x2) z(x2-y2) xyz, ↓ x3 y3 z3 y(z2-x2)                0.0083                    0.13      O |m| 0.00 to 0.58 Er |m| 2.96 to 2.96
↑ z3 xz2 yz2 z(x2-y2) xyz x(x2-3y2) y(3x2-y2), ↓ z3 yz2 x(x2-3y2) y(3x2-y2)   0.0120                    0.12      O |m| 0.00 to 0.58 Er |m| 2.96 to 2.96
↑ x3 y3 z3 x(y2-z2) y(z2-x2) z(x2-y2) xyz, ↓ x3 z3 x(y2-z2) xyz               0.0163                    0.12      O |m| 0.00 to 0.58 Er |m| 2.96 to 2.97
↑ x3 y3 z3 x(y2-z2) y(z2-x2) z(x2-y2) xyz, ↓ x3 z3 x(y2-z2) z(x2-y2)          0.0218                    0.13      O |m| 0.00 to 0.58 Er |m| 2.96 to 2.96

The routes to the ground state at that U, polymorph S17. Each is named for its start, which the run is free to leave. The fillings tried have the nominal charge's count of electrons, or one within an electron of it. Where none of them beat the state that the search began with, an element's lowest filling is that state's
route                          E (eV)         gap (eV)  moments (μB)
lowest of all                  -88211.33168   0.143     O |m| 0.00 to 0.58 Er +2.96,+2.96,+2.96,+2.96
each element's lowest filling  -88211.29372   0.108     O |m| 0.00 to 0.58 Er +2.96,+2.96,+2.96,+2.96
Our code's search              -88207.39759   0.078     Er +2.96,-2.96,+2.96,+2.96
U-ramping                      not converged            none

Unlike fillings after relaxation of the cell and atoms in r²SCAN+U+D4, polymorph S17. The spin orders are calculated on filling 1
state      atoms  volume (Å³ an atom)  space group  E (eV)        gap (eV)  moments (μB)
filling 1  40     20.981               P1           -88213.30174  0.18      O |m| 0.00 to 0.58 Er +2.96,+2.96,+2.97,+2.96
filling 2  40     21.162               P1           -88212.78552  0.085     O |m| 0.00 to 0.57 Er +2.96,+2.96,+2.97,+2.96

The same in HSE06+D4, polymorph S17
state      E (eV)        gap (eV)  moments (μB)
filling 1  -88060.93427  1.398     O |m| 0.00 to 0.57 Er +2.96,+2.95,+2.96,+2.96
filling 2  -88061.40106  1.71      O |m| 0.00 to 0.57 Er +2.96,+2.95,+2.96,+2.96

The primitive cell to which the supercells and wavevectors below refer, and its spins, polymorph S17
a =   6.3117   0.0303   0.0192  (Å; length 6.312)
b =   0.0365   6.3301  -0.0317  (Å; length 6.330)
c =   2.6729   1.7245  21.0057  (Å; length 21.245)
element  fractional position   moment (μB)
O        0.2039 0.5683 0.3671  +0.56
O        0.3205 0.9751 0.4920  +0.57
O        0.3008 0.4770 0.5110  +0.57
O        0.8870 0.4820 0.2750  -0.57
O        0.7257 0.2717 0.4518  +0.57
O        0.5415 0.0607 0.2838  -0.57
O        0.9004 0.9170 0.3764  -0.56
O        0.8583 0.8432 0.5138  +0.57
Er       0.2047 0.9064 0.0241  +2.96
Er       0.8719 0.0186 0.9282  +2.96
Er       0.7870 0.4169 0.0095  +2.96
Er       0.2888 0.5075 0.9431  +2.96


The order that is called the lowest from here on, polymorph S17
duduuudddduuuduudduuuudd in 200/010/001
It lies 54.126 meV a primitive cell above uuddudduudud in 100/010/001, and is taken because a parallel start turned some spins over, so that the fit below places its supercell's energies.





No Monte Carlo for polymorph S17, as the fit doesn't determine the couplings: it misses an order that is left out by over two fifths of the rms energy
range of the orders' energies, a spin, over k_B (K): 708
a spin had nearly vanished in some of the runs, so this range can include the cost of losing it, and not only that of turning spins

The lowest order after its own relaxation in r²SCAN+U+D4, polymorph S17. A supercell has its own k-mesh, so this energy doesn't compare with the primitive cell's
state         atoms  volume (Å³ an atom)  space group  E (eV)         gap (eV)  moments (μB)
lowest order  80     21.094               P1           -176426.17646  0.043     O |m| 0.00 to 0.57 Er -2.96,-2.96,+2.96,+2.96,+2.96,+2.96,-2.96,-2.96
runs in which some moments turned over or changed size, to under a third, and which so ended in another state than they started in: this one
runs in which an O₂ molecule lost its spin, a fault of convergence that leaves the energy too high and can make the gap far too small: this one



Our DFT code, the run with spin–orbit coupling, polymorph S17. Fully relativistic potentials give this energy a zero of its own.
  R²SCAN+U gives a shell that isn't half full too little orbital moment, in an f shell by several times, so its orbital and total
  moments here are unreliable
Magnetization: |M| = 2.1564 μB,  M = (+2.1564, -0.0005, +0.0014) μB
E sigma→0 (E₀):  -176191.905949 eV
--- Hubbard shell moments (per corrected site; Tr N in electrons; μ in μ_B) ---
  shell 0 (Er): Tr N=11.0008  μ_S=(-2.9000, -0.0003, -0.0001)  μ_L=(-0.9727, -0.0071, -0.0038)  μ=(-3.8727, -0.0075, -0.0040)
  shell 1 (Er): Tr N=11.0008  μ_S=(+2.9002, +0.0002, +0.0000)  μ_L=(+0.9680, +0.0047, +0.0015)  μ=(+3.8682, +0.0050, +0.0016)
  shell 2 (Er): Tr N=11.0002  μ_S=(-2.9013, -0.0001, -0.0001)  μ_L=(-0.9696, -0.0017, -0.0017)  μ=(-3.8709, -0.0017, -0.0019)
  shell 3 (Er): Tr N=11.0002  μ_S=(+2.9012, +0.0000, +0.0001)  μ_L=(+0.9698, +0.0014, +0.0015)  μ=(+3.8709, +0.0015, +0.0016)
  shell 4 (Er): Tr N=11.0006  μ_S=(-2.9002, -0.0003, -0.0001)  μ_L=(-0.9725, -0.0071, -0.0038)  μ=(-3.8727, -0.0074, -0.0039)
  (the other shells' lines are left out)

The calculations on polymorph S17 stopped here
The hybrid's relaxation didn't end.

Starting structure, polymorph S18, as r²SCAN+rVV10 relaxed it
atoms  volume (Å³ an atom)
40     20.444

Our DFT code, linear response in r²SCAN+U, polymorph S18, in a first state, with U in = Er 4.0 eV, cell repeated 2×1×1
Crystal: 80 atoms, lattice volume = 1635.498 Å³
The response gave no U.

Our DFT code, linear response in r²SCAN+U, polymorph S18, in the lowest state of the search below, with U in = Er 4.0 eV, cell repeated 2×1×1
Crystal: 80 atoms, lattice volume = 1635.498 Å³
The response gave no U.

U by element, polymorph S18. The U used comes from the state before the last search, as the mean over that element's sites, and the last column is how far it moves when recalculated in that search's lowest state
element  U used (eV)  from                           change (eV)
Er       4.0          not calculated: a trial value  no usable value

Occupation-matrix control in r²SCAN+U, polymorph S18, Er with 11 electrons: 63 of 63 starts converged (its two orbital bases give 63 distinct high-spin fillings), and the lowest 10 are listed.
  
start                                                                         above lowest (eV an ion)  gap (eV)  moments (μB)
↑ x3 y3 z3 x(y2-z2) y(z2-x2) z(x2-y2) xyz, ↓ x3 y3 y(z2-x2) xyz               0.0000                    0.27      O |m| 0.00 to 0.58 Er |m| 2.96 to 2.96
↑ z3 xz2 yz2 z(x2-y2) xyz x(x2-3y2) y(3x2-y2), ↓ yz2 xyz x(x2-3y2) y(3x2-y2)  0.0018                    0.24      O |m| 0.00 to 0.58 Er |m| 2.96 to 2.96
↑ z3 xz2 yz2 z(x2-y2) xyz x(x2-3y2) y(3x2-y2), ↓ yz2 z(x2-y2) xyz x(x2-3y2)   0.0025                    0.23      O |m| 0.00 to 0.57 Er |m| 2.96 to 2.96
↑ z3 xz2 yz2 z(x2-y2) xyz x(x2-3y2) y(3x2-y2), ↓ z3 xz2 z(x2-y2) y(3x2-y2)    0.0053                    0.20      O |m| 0.00 to 0.58 Er |m| 2.96 to 2.96
↑ x3 y3 z3 x(y2-z2) y(z2-x2) z(x2-y2) xyz, ↓ z3 x(y2-z2) z(x2-y2) xyz         0.0083                    0.19      O |m| 0.00 to 0.58 Er |m| 2.96 to 2.96
↑ x3 y3 z3 x(y2-z2) y(z2-x2) z(x2-y2) xyz, ↓ x3 x(y2-z2) y(z2-x2) xyz         0.0085                    0.23      O |m| 0.00 to 0.57 Er |m| 2.96 to 2.96
↑ z3 xz2 yz2 z(x2-y2) xyz x(x2-3y2) y(3x2-y2), ↓ z3 yz2 x(x2-3y2) y(3x2-y2)   0.0101                    0.17      O |m| 0.00 to 0.58 Er |m| 2.96 to 2.96
↑ x3 y3 z3 x(y2-z2) y(z2-x2) z(x2-y2) xyz, ↓ x3 z3 x(y2-z2) z(x2-y2)          0.0111                    0.17      O |m| 0.00 to 0.58 Er |m| 2.96 to 2.96
↑ x3 y3 z3 x(y2-z2) y(z2-x2) z(x2-y2) xyz, ↓ x3 y3 x(y2-z2) z(x2-y2)          0.0120                    0.15      O |m| 0.00 to 0.58 Er |m| 2.96 to 2.96
↑ x3 y3 z3 x(y2-z2) y(z2-x2) z(x2-y2) xyz, ↓ x3 x(y2-z2) z(x2-y2) xyz         0.0207                    0.23      O |m| 0.00 to 0.57 Er |m| 2.96 to 2.96

The routes to the ground state at that U, polymorph S18. Each is named for its start, which the run is free to leave. The fillings tried have the nominal charge's count of electrons, or one within an electron of it. Where none of them beat the state that the search began with, an element's lowest filling is that state's
route                          E (eV)         gap (eV)  moments (μB)
lowest of all                  -88211.32468   0.274     O |m| 0.00 to 0.58 Er +2.96,+2.96,+2.96,-2.96
each element's lowest filling  -88211.27166   0.143     O |m| 0.00 to 0.58 Er +2.96,-2.96,+2.96,+2.96
Our code's search              -88206.02236   0.105     O |m| 0.00 to 0.57 Er -0.99,+1.00,+2.96,-2.96
U-ramping                      not converged            none

Unlike fillings after relaxation of the cell and atoms in r²SCAN+U+D4, polymorph S18. The spin orders are calculated on filling 1
state      atoms  volume (Å³ an atom)  space group  E (eV)        gap (eV)  moments (μB)
filling 1  40     20.845               P1           -88213.30218  0.287     O |m| 0.00 to 0.57 Er +2.96,+2.96,+2.96,+2.96
filling 2  40     20.887               P1           -88213.30046  0.266     O |m| 0.00 to 0.57 Er +2.96,+2.96,+2.96,+2.96

The same in HSE06+D4, polymorph S18
state      E (eV)        gap (eV)  moments (μB)
filling 1  -88061.22591  1.482     O |m| 0.00 to 0.57 Er +2.96,-2.96,+2.96,+2.96
filling 2  -88061.29599  1.653     O |m| 0.00 to 0.57 Er +2.96,+2.96,+2.96,+2.96

The primitive cell to which the supercells and wavevectors below refer, and its spins, polymorph S18
a =   6.2473   0.0014   0.0128  (Å; length 6.247)
b =  -0.1203   6.2932   0.0115  (Å; length 6.294)
c =  -2.9167  -1.6534  21.1992  (Å; length 21.463)
element  fractional position   moment (μB)
O        0.5505 0.6019 0.6135  +0.57
O        0.2059 0.0485 0.5327  +0.57
O        0.2954 0.5738 0.4828  +0.56
O        0.8956 0.6166 0.7231  -0.57
O        0.8865 0.3600 0.5409  -0.56
O        0.3563 0.1337 0.7226  +0.57
O        0.8424 0.0212 0.6269  +0.57
O        0.6384 0.9271 0.4884  -0.56
Er       0.3350 0.4965 0.9867  +2.96
Er       0.8179 0.5856 0.0583  +2.96
Er       0.7748 0.0139 0.9837  +2.96
Er       0.3803 0.0690 0.0614  +2.96


The order that is called the lowest from here on, polymorph S18
udduuuuuududduudduddudud in 100/011/002
By total energy a primitive cell, a run in another supercell lies below it, because the two supercells' parallel starts differ by more than its lead over that run. Its own supercell's parallel start ended with moments of other sizes, so that lead doesn't compare spin orders, and this order may not be the lowest.

Heisenberg fit, E = −Σ J s·s′ over pairs of unit spins within 9.75 Å, polymorph S18: 35 orders, rms energy 210.972 meV, rms miss of an order that is left out 210.975 meV
pair   distance (Å)  pairs a cell  J (meV)         error (meV)
Er–Er  3.17–3.23     4             not determined
Er–Er  3.79–3.92     4             not determined
Er–Er  4.13–4.23     4             not determined
Er–Er  4.58–4.59     2             not determined
Er–Er  4.82–4.83     2             not determined
Er–Er  6.25–6.29     8             not determined
Er–Er  6.71–6.90     3             not determined
Er–Er  6.93–6.94     2             not determined
Er–Er  7.13–7.33     7             not determined
Er–Er  7.33–7.41     2             not determined
Er–Er  7.55–7.55     1             not determined
Er–Er  7.77–7.77     1             not determined
Er–Er  8.78–8.95     8             not determined
Er–Er  9.09–9.25     4             not determined
Er–Er  9.50–9.55     4             not determined
Er–O   5.90–6.10     3             not determined
Er–O   6.19–6.19     1             not determined
Er–O   7.17–7.28     2             not determined
Er–O   7.37–7.57     8             not determined
Er–O   7.62–7.77     5             not determined
Er–O   8.06–8.06     1             not determined
Er–O   8.34–8.54     4             not determined
Er–O   8.58–8.74     6             not determined
Er–O   8.87–9.02     6             not determined
Er–O   9.07–9.27     10            not determined
Er–O   9.29–9.40     5             not determined
Er–O   9.53–9.72     9             not determined
Er–O   9.75–9.75     2             not determined
O–O    2.86–3.05     3             not determined
O–O    3.22–3.42     5             not determined
O–O    3.43–3.62     10            not determined
O–O    3.64–3.81     6             not determined
O–O    3.88–4.05     8             not determined
O–O    4.31–4.34     3             not determined
O–O    4.58–4.74     6             not determined
O–O    4.95–5.15     2             not determined
O–O    5.17–5.35     4             not determined
O–O    5.37–5.50     3             not determined
O–O    5.58–5.75     3             not determined
O–O    5.80–5.97     7             not determined
O–O    6.02–6.16     8             not determined
O–O    6.22–6.41     27            not determined
O–O    6.44–6.62     6             not determined
O–O    6.68–6.86     4             not determined
O–O    6.88–7.05     7             not determined
O–O    7.10–7.17     4             not determined
O–O    7.33–7.45     7             not determined
O–O    7.54–7.70     9             not determined
O–O    7.75–7.91     4             not determined
O–O    7.96–8.16     4             not determined
O–O    8.19–8.35     9             not determined
O–O    8.39–8.58     10            not determined
O–O    8.59–8.78     19            not determined
O–O    8.94–9.13     12            not determined
O–O    9.16–9.33     13            not determined
O–O    9.37–9.56     16            not determined
O–O    9.64–9.74     5             not determined
a spin had nearly vanished in some of the runs that this fit was given, which can distort the couplings




No Monte Carlo for polymorph S18, as the fit doesn't determine the couplings: it misses an order that is left out by over two fifths of the rms energy
range of the orders' energies, a spin, over k_B (K): 713
a spin had nearly vanished in some of the runs, so this range can include the cost of losing it, and not only that of turning spins

The lowest order after its own relaxation in r²SCAN+U+D4, polymorph S18. A supercell has its own k-mesh, so this energy doesn't compare with the primitive cell's
state         atoms  volume (Å³ an atom)  space group  E (eV)         gap (eV)  moments (μB)
lowest order  80     20.913               P1           -176426.59875  0.315     O |m| 0.00 to 0.57 Er +2.96,-2.96,+2.96,-2.96,+2.96,-2.96,+2.96,-2.96
runs in which some moments turned over or changed size, to under a third, and which so ended in another state than they started in: this one

